# Tests for magnetic moments: K3Np5Br28

The nominal charges in K3Np5Br28 are K +1, Np +5 and Br -1.

Our DFT code, spin-polarised r²SCAN+U with U in eV of Np 3.35, polymorph S2, seeded moments: free atoms (some lines and columns)
Crystal: 36 atoms, lattice volume = 1533.288 Å³
Starting moments: Σ|m| = 10.99 μB on 14 of 36 sites
SCF iter   1: F=-152901.217577 eV  dr2=3.11e3  M=8.992 μB ∫|m|=11.690 μB
SCF iter   2: F=-155256.843807 eV  dr2=6.52e2  M=5.655 μB ∫|m|=6.074 μB
SCF iter  16: F=-155492.640542 eV  dr2=2.52e2  M=10.000 μB ∫|m|=13.547 μB
SCF iter  31: F=-155728.924890 eV  dr2=3.74e-6  M=2.864 μB ∫|m|=16.453 μB
SCF converged after 31 iterations
Magnetization: 2.8644 μB (150.4322 up, 147.5678 down)
Absolute magnetization: 17.2389 μB (∫|ρ↑−ρ↓|, with the PAW one-centre terms)
E sigma→0 (E₀):  -155728.901512 eV

Our DFT code, spin-polarised r²SCAN+U with U in eV of Np 3.35, polymorph S2, seeded moments: nominal charges (some lines and columns)
Crystal: 36 atoms, lattice volume = 1533.288 Å³
Starting moments: Σ|m| = 10.49 μB on 14 of 36 sites
SCF iter   1: dr2=2.66e3  M=7.267 μB ∫|m|=10.259 μB
SCF iter   2: dr2=5.14e2  M=8.025 μB ∫|m|=8.266 μB
SCF iter  11: F=-155724.269150 eV  dr2=5.22e0  M=10.002 μB ∫|m|=20.908 μB
SCF iter  21: F=-155730.629475 eV  dr2=2.66e-6  M=10.000 μB ∫|m|=20.637 μB
SCF converged after 21 iterations
Magnetization: 10.0000 μB (154.0000 up, 144.0000 down)
Absolute magnetization: 20.6098 μB (∫|ρ↑−ρ↓|, with the PAW one-centre terms)
E sigma→0 (E₀):  -155730.616968 eV

Our DFT code, spin-polarised r²SCAN+U with U in eV of Np 3.35, polymorph S2, seeded moments: last state (some lines and columns)
Crystal: 36 atoms, lattice volume = 1533.288 Å³
Starting moments: Σ|m| = 18.81 μB on 28 of 36 sites
SCF iter   1: dr2=2.52e3  M=10.609 μB ∫|m|=18.686 μB
SCF iter   2: dr2=4.15e2  M=9.030 μB ∫|m|=10.233 μB
SCF iter  23: F=-155730.433075 eV  dr2=1.78e-4  M=10.000 μB ∫|m|=20.687 μB
SCF iter  45: F=-155730.439016 eV  dr2=5.45e-6  M=10.000 μB ∫|m|=20.765 μB
SCF converged after 45 iterations
Magnetization: 10.0000 μB (154.0000 up, 144.0000 down)
Absolute magnetization: 20.7381 μB (∫|ρ↑−ρ↓|, with the PAW one-centre terms)
E sigma→0 (E₀):  -155730.418595 eV

Our DFT code, spin-polarised r²SCAN+U with U in eV of Np 3.51, polymorph S39, seeded moments: free atoms (some lines and columns)
Crystal: 36 atoms, lattice volume = 1321.517 Å³
Starting moments: Σ|m| = 11.12 μB on 15 of 36 sites
SCF iter   1: F=-152631.310257 eV  dr2=3.39e3  M=9.693 μB ∫|m|=13.355 μB
SCF iter   2: F=-155316.456870 eV  dr2=5.70e2  M=9.000 μB ∫|m|=9.594 μB
SCF iter  24: F=-149405.913834 eV  dr2=7.24e3  M=0.321 μB ∫|m|=3.244 μB
SCF iter  47: F=-155728.681058 eV  dr2=9.98e-7  M=4.000 μB ∫|m|=16.401 μB
SCF converged after 47 iterations
Magnetization: 4.0000 μB (151.0000 up, 147.0000 down)
Absolute magnetization: 17.2881 μB (∫|ρ↑−ρ↓|, with the PAW one-centre terms)
E sigma→0 (E₀):  -155728.671042 eV

Our DFT code, spin-polarised r²SCAN+U with U in eV of Np 3.51, polymorph S39, seeded moments: nominal charges (some lines and columns)
Crystal: 36 atoms, lattice volume = 1321.517 Å³
Starting moments: Σ|m| = 10.62 μB on 15 of 36 sites
SCF iter   1: dr2=3.01e3  M=8.501 μB ∫|m|=11.481 μB
SCF iter   2: dr2=5.24e2  M=8.662 μB ∫|m|=8.967 μB
SCF iter  22: F=-155519.336532 eV  dr2=2.25e2  M=10.000 μB ∫|m|=39.281 μB
SCF iter  43: F=-155730.336353 eV  dr2=9.78e-6  M=10.000 μB ∫|m|=20.984 μB
SCF converged after 43 iterations
Magnetization: 10.0000 μB (154.0000 up, 144.0000 down)
Absolute magnetization: 20.9575 μB (∫|ρ↑−ρ↓|, with the PAW one-centre terms)
E sigma→0 (E₀):  -155730.319653 eV

Our DFT code, spin-polarised r²SCAN+U with U in eV of Np 3.51, polymorph S39, seeded moments: last state (some lines and columns)
Crystal: 36 atoms, lattice volume = 1321.517 Å³
Starting moments: Σ|m| = 18.93 μB on 24 of 36 sites
SCF iter   1: dr2=2.97e3  M=10.720 μB ∫|m|=20.499 μB
SCF iter   2: dr2=4.97e2  M=9.155 μB ∫|m|=10.221 μB
SCF iter  14: F=-155730.280119 eV  dr2=9.22e-2  M=10.000 μB ∫|m|=21.042 μB
SCF iter  26: F=-155730.336132 eV  dr2=3.13e-5  M=10.000 μB ∫|m|=20.991 μB
SCF converged after 26 iterations
Magnetization: 10.0000 μB (154.0000 up, 144.0000 down)
Absolute magnetization: 20.9636 μB (∫|ρ↑−ρ↓|, with the PAW one-centre terms)
E sigma→0 (E₀):  -155730.319048 eV

Our DFT code, spin-polarised r²SCAN+U with U in eV of Np 3.39, polymorph S10, seeded moments: free atoms (some lines and columns)
Crystal: 36 atoms, lattice volume = 1430.023 Å³
Starting moments: Σ|m| = 10.97 μB on 14 of 36 sites
SCF iter   1: F=-152731.213522 eV  dr2=3.29e3  M=9.136 μB ∫|m|=11.391 μB
SCF iter   2: F=-155241.550531 eV  dr2=6.64e2  M=7.127 μB ∫|m|=7.443 μB
SCF iter  15: F=-155527.176901 eV  dr2=2.20e2  M=10.000 μB ∫|m|=28.799 μB
SCF iter  28: F=-155730.536639 eV  dr2=4.10e-6  M=10.000 μB ∫|m|=20.893 μB
SCF converged after 28 iterations
Magnetization: 10.0000 μB (154.0000 up, 144.0000 down)
Absolute magnetization: 20.8656 μB (∫|ρ↑−ρ↓|, with the PAW one-centre terms)
E sigma→0 (E₀):  -155730.525064 eV

Our DFT code, spin-polarised r²SCAN+U with U in eV of Np 3.39, polymorph S10, seeded moments: nominal charges (some lines and columns)
Crystal: 36 atoms, lattice volume = 1430.023 Å³
Starting moments: Σ|m| = 10.47 μB on 14 of 36 sites
SCF iter   1: dr2=2.88e3  M=8.864 μB ∫|m|=10.247 μB
SCF iter   2: dr2=4.94e2  M=8.427 μB ∫|m|=8.667 μB
SCF iter  15: F=-155442.235366 eV  dr2=3.26e2  M=10.108 μB ∫|m|=42.051 μB
SCF iter  28: F=-155730.316077 eV  dr2=5.30e-6  M=10.000 μB ∫|m|=21.037 μB
SCF converged after 28 iterations
Magnetization: 10.0000 μB (154.0000 up, 144.0000 down)
Absolute magnetization: 21.0099 μB (∫|ρ↑−ρ↓|, with the PAW one-centre terms)
E sigma→0 (E₀):  -155730.296310 eV

Our DFT code, spin-polarised r²SCAN+U with U in eV of Np 3.39, polymorph S10, seeded moments: last state (some lines and columns)
Crystal: 36 atoms, lattice volume = 1430.023 Å³
Starting moments: Σ|m| = 19.33 μB on 28 of 36 sites
SCF iter   1: dr2=2.76e3  M=10.920 μB ∫|m|=17.750 μB
SCF iter   2: dr2=4.13e2  M=10.000 μB ∫|m|=11.129 μB
SCF iter  17: F=-155730.432559 eV  dr2=2.39e-1  M=10.000 μB ∫|m|=21.317 μB
SCF iter  32: F=-155730.569905 eV  dr2=1.72e-5  M=10.000 μB ∫|m|=21.336 μB
SCF converged after 32 iterations
Magnetization: 10.0000 μB (154.0000 up, 144.0000 down)
Absolute magnetization: 21.3073 μB (∫|ρ↑−ρ↓|, with the PAW one-centre terms)
E sigma→0 (E₀):  -155730.553007 eV

Our DFT code, spin-polarised r²SCAN+U with U in eV of Np 3.44, polymorph S15, seeded moments: free atoms (some lines and columns)
Crystal: 36 atoms, lattice volume = 1403.816 Å³
Starting moments: Σ|m| = 10.78 μB on 12 of 36 sites
SCF iter   1: F=-152671.236676 eV  dr2=3.35e3  M=8.484 μB ∫|m|=11.593 μB
SCF iter   2: F=-155171.842566 eV  dr2=7.39e2  M=7.655 μB ∫|m|=8.185 μB
SCF iter  19: F=-155725.163782 eV  dr2=3.34e0  M=6.000 μB ∫|m|=18.763 μB
SCF iter  36: F=-155729.609967 eV  dr2=8.18e-7  M=6.000 μB ∫|m|=18.891 μB
SCF converged after 36 iterations
Magnetization: 6.0000 μB (152.0000 up, 146.0000 down)
Absolute magnetization: 19.2327 μB (∫|ρ↑−ρ↓|, with the PAW one-centre terms)
E sigma→0 (E₀):  -155729.600642 eV

Our DFT code, spin-polarised r²SCAN+U with U in eV of Np 3.44, polymorph S15, seeded moments: nominal charges (some lines and columns)
Crystal: 36 atoms, lattice volume = 1403.816 Å³
Starting moments: Σ|m| = 10.28 μB on 12 of 36 sites
SCF iter   1: dr2=2.96e3  M=8.925 μB ∫|m|=10.494 μB
SCF iter   2: dr2=6.34e2  M=8.952 μB ∫|m|=9.375 μB
SCF iter  14: F=-155723.293850 eV  dr2=4.58e0  M=10.000 μB ∫|m|=20.426 μB
SCF iter  27: F=-155730.490529 eV  dr2=1.05e-6  M=10.000 μB ∫|m|=20.781 μB
SCF converged after 27 iterations
Magnetization: 10.0000 μB (154.0000 up, 144.0000 down)
Absolute magnetization: 20.7522 μB (∫|ρ↑−ρ↓|, with the PAW one-centre terms)
E sigma→0 (E₀):  -155730.482494 eV

Our DFT code, spin-polarised r²SCAN+U with U in eV of Np 3.44, polymorph S15, seeded moments: last state (some lines and columns)
Crystal: 36 atoms, lattice volume = 1403.816 Å³
Starting moments: Σ|m| = 18.95 μB on 27 of 36 sites
SCF iter   1: dr2=2.92e3  M=10.530 μB ∫|m|=17.742 μB
SCF iter   2: dr2=4.49e2  M=9.000 μB ∫|m|=10.192 μB
SCF iter  23: F=-155730.482423 eV  dr2=6.19e-5  M=10.000 μB ∫|m|=20.682 μB
SCF iter  44: F=-155730.486414 eV  dr2=1.21e-6  M=10.000 μB ∫|m|=20.760 μB
SCF converged after 44 iterations
Magnetization: 10.0000 μB (154.0000 up, 144.0000 down)
Absolute magnetization: 20.7323 μB (∫|ρ↑−ρ↓|, with the PAW one-centre terms)
E sigma→0 (E₀):  -155730.475496 eV

Our DFT code, spin-polarised r²SCAN+U with U in eV of Np 3.44, polymorph S3, seeded moments: free atoms (some lines and columns)
Crystal: 36 atoms, lattice volume = 1486.306 Å³
Starting moments: Σ|m| = 11.07 μB on 15 of 36 sites
SCF iter   1: F=-152921.897386 eV  dr2=3.09e3  M=8.030 μB ∫|m|=11.586 μB
SCF iter   2: F=-155252.872841 eV  dr2=6.53e2  M=5.996 μB ∫|m|=6.512 μB
SCF iter  15: F=-155587.748866 eV  dr2=1.49e2  M=8.118 μB ∫|m|=26.484 μB
SCF iter  28: F=-155730.267066 eV  dr2=2.70e-6  M=10.000 μB ∫|m|=20.747 μB
SCF converged after 28 iterations
Magnetization: 10.0000 μB (154.0000 up, 144.0000 down)
Absolute magnetization: 20.7186 μB (∫|ρ↑−ρ↓|, with the PAW one-centre terms)
E sigma→0 (E₀):  -155730.257425 eV

Our DFT code, spin-polarised r²SCAN+U with U in eV of Np 3.44, polymorph S3, seeded moments: nominal charges (some lines and columns)
Crystal: 36 atoms, lattice volume = 1486.306 Å³
Starting moments: Σ|m| = 10.57 μB on 15 of 36 sites
SCF iter   1: dr2=2.63e3  M=7.005 μB ∫|m|=10.076 μB
SCF iter   2: dr2=4.84e2  M=7.589 μB ∫|m|=7.869 μB
SCF iter  14: F=-155715.170717 eV  dr2=1.52e1  M=10.000 μB ∫|m|=18.003 μB
SCF iter  27: F=-155730.284725 eV  dr2=7.55e-6  M=10.000 μB ∫|m|=20.911 μB
SCF converged after 27 iterations
Magnetization: 10.0000 μB (154.0000 up, 144.0000 down)
Absolute magnetization: 20.8828 μB (∫|ρ↑−ρ↓|, with the PAW one-centre terms)
E sigma→0 (E₀):  -155730.268795 eV

Our DFT code, spin-polarised r²SCAN+U with U in eV of Np 3.44, polymorph S3, seeded moments: last state (some lines and columns)
Crystal: 36 atoms, lattice volume = 1486.306 Å³
Starting moments: Σ|m| = 18.91 μB on 27 of 36 sites
SCF iter   1: dr2=2.50e3  M=11.357 μB ∫|m|=19.572 μB
SCF iter   2: dr2=4.03e2  M=10.000 μB ∫|m|=11.098 μB
SCF iter  23: F=-155730.286725 eV  dr2=2.95e-3  M=10.000 μB ∫|m|=20.776 μB
SCF iter  45: F=-155730.291754 eV  dr2=2.61e-6  M=10.000 μB ∫|m|=20.824 μB
SCF converged after 45 iterations
Magnetization: 10.0000 μB (154.0000 up, 144.0000 down)
Absolute magnetization: 20.7963 μB (∫|ρ↑−ρ↓|, with the PAW one-centre terms)
E sigma→0 (E₀):  -155730.276749 eV

Our DFT code, spin-polarised r²SCAN+U with U in eV of Np 3.45, polymorph S5, seeded moments: free atoms (some lines and columns)
Crystal: 36 atoms, lattice volume = 1553.154 Å³
Starting moments: Σ|m| = 10.52 μB on 10 of 36 sites
SCF iter   1: F=-152837.382868 eV  dr2=3.17e3  M=9.803 μB ∫|m|=11.947 μB
SCF iter   2: F=-155237.787693 eV  dr2=6.69e2  M=7.297 μB ∫|m|=7.634 μB
SCF iter  16: F=-148329.503681 eV  dr2=8.03e3  M=-0.302 μB ∫|m|=1.851 μB
SCF iter  31: F=-155729.569744 eV  dr2=3.30e-6  M=0.613 μB ∫|m|=18.441 μB
SCF converged after 31 iterations
Magnetization: 0.6129 μB (149.3064 up, 148.6936 down)
Absolute magnetization: 18.8329 μB (∫|ρ↑−ρ↓|, with the PAW one-centre terms)
E sigma→0 (E₀):  -155729.551038 eV

Our DFT code, spin-polarised r²SCAN+U with U in eV of Np 3.45, polymorph S5, seeded moments: nominal charges (some lines and columns)
Crystal: 36 atoms, lattice volume = 1553.154 Å³
Starting moments: Σ|m| = 10.02 μB on 10 of 36 sites
SCF iter   1: dr2=2.70e3  M=9.248 μB ∫|m|=11.047 μB
SCF iter   2: dr2=4.85e2  M=8.635 μB ∫|m|=8.838 μB
SCF iter  19: F=-155683.835480 eV  dr2=5.10e1  M=10.000 μB ∫|m|=26.723 μB
SCF iter  36: F=-155730.267786 eV  dr2=1.14e-5  M=10.000 μB ∫|m|=20.731 μB
SCF converged after 36 iterations
Magnetization: 10.0000 μB (154.0000 up, 144.0000 down)
Absolute magnetization: 20.7038 μB (∫|ρ↑−ρ↓|, with the PAW one-centre terms)
E sigma→0 (E₀):  -155730.251875 eV

Our DFT code, spin-polarised r²SCAN+U with U in eV of Np 3.45, polymorph S5, seeded moments: last state (some lines and columns)
Crystal: 36 atoms, lattice volume = 1553.154 Å³
Starting moments: Σ|m| = 16.61 μB on 28 of 36 sites
SCF iter   1: dr2=2.76e3  M=9.379 μB ∫|m|=16.876 μB
SCF iter   2: dr2=4.27e2  M=9.986 μB ∫|m|=10.848 μB
SCF iter  20: F=-155729.606492 eV  dr2=3.17e-2  M=8.000 μB ∫|m|=18.692 μB
SCF iter  38: F=-155729.636342 eV  dr2=4.40e-6  M=8.000 μB ∫|m|=18.568 μB
SCF converged after 38 iterations
Magnetization: 8.0000 μB (153.0000 up, 145.0000 down)
Absolute magnetization: 18.9640 μB (∫|ρ↑−ρ↓|, with the PAW one-centre terms)
E sigma→0 (E₀):  -155729.621110 eV

Our DFT code, spin-polarised r²SCAN+U with U in eV of Np 3.42, polymorph S6, seeded moments: free atoms (some lines and columns)
Crystal: 36 atoms, lattice volume = 1537.527 Å³
Starting moments: Σ|m| = 10.77 μB on 12 of 36 sites
SCF iter   1: F=-152898.274632 eV  dr2=3.11e3  M=9.508 μB ∫|m|=11.549 μB
SCF iter   2: F=-155254.148395 eV  dr2=6.53e2  M=6.177 μB ∫|m|=6.686 μB
SCF iter  19: F=-155038.914988 eV  dr2=7.45e2  M=7.135 μB ∫|m|=13.040 μB
SCF iter  37: F=-155729.420632 eV  dr2=2.54e-6  M=8.000 μB ∫|m|=19.055 μB
SCF converged after 37 iterations
Magnetization: 8.0000 μB (153.0000 up, 145.0000 down)
Absolute magnetization: 19.4327 μB (∫|ρ↑−ρ↓|, with the PAW one-centre terms)
E sigma→0 (E₀):  -155729.403077 eV

Our DFT code, spin-polarised r²SCAN+U with U in eV of Np 3.42, polymorph S6, seeded moments: nominal charges (some lines and columns)
Crystal: 36 atoms, lattice volume = 1537.527 Å³
Starting moments: Σ|m| = 10.27 μB on 12 of 36 sites
SCF iter   1: dr2=2.65e3  M=8.213 μB ∫|m|=10.520 μB
SCF iter   2: dr2=4.75e2  M=8.371 μB ∫|m|=8.662 μB
SCF iter  12: F=-155727.740666 eV  dr2=1.71e0  M=10.000 μB ∫|m|=19.550 μB
SCF iter  22: F=-155730.291685 eV  dr2=3.55e-6  M=10.000 μB ∫|m|=20.878 μB
SCF converged after 22 iterations
Magnetization: 10.0000 μB (154.0000 up, 144.0000 down)
Absolute magnetization: 20.8509 μB (∫|ρ↑−ρ↓|, with the PAW one-centre terms)
E sigma→0 (E₀):  -155730.272202 eV

Our DFT code, spin-polarised r²SCAN+U with U in eV of Np 3.42, polymorph S6, seeded moments: last state (some lines and columns)
Crystal: 36 atoms, lattice volume = 1537.527 Å³
Starting moments: Σ|m| = 16.31 μB on 24 of 36 sites
SCF iter   1: dr2=2.63e3  M=9.472 μB ∫|m|=17.463 μB
SCF iter   2: dr2=5.03e2  M=9.000 μB ∫|m|=9.787 μB
SCF iter  15: F=-155729.478178 eV  dr2=1.39e-1  M=8.000 μB ∫|m|=18.686 μB
SCF iter  28: F=-155729.577146 eV  dr2=3.63e-6  M=8.000 μB ∫|m|=18.714 μB
SCF converged after 28 iterations
Magnetization: 8.0000 μB (153.0000 up, 145.0000 down)
Absolute magnetization: 19.1095 μB (∫|ρ↑−ρ↓|, with the PAW one-centre terms)
E sigma→0 (E₀):  -155729.563708 eV

Our DFT code, spin-polarised r²SCAN+U with U in eV of Np 3.44, polymorph S7, seeded moments: free atoms (some lines and columns)
Crystal: 36 atoms, lattice volume = 1505.347 Å³
Starting moments: Σ|m| = 10.59 μB on 10 of 36 sites
SCF iter   1: F=-152870.644867 eV  dr2=3.14e3  M=9.254 μB ∫|m|=11.429 μB
SCF iter   2: F=-155248.326946 eV  dr2=6.58e2  M=6.408 μB ∫|m|=6.926 μB
SCF iter  16: F=-145379.872112 eV  dr2=1.16e4  M=0.809 μB ∫|m|=4.322 μB
SCF iter  30: F=-155730.195273 eV  dr2=1.83e-6  M=10.000 μB ∫|m|=20.928 μB
SCF converged after 30 iterations
Magnetization: 10.0000 μB (154.0000 up, 144.0000 down)
Absolute magnetization: 20.9016 μB (∫|ρ↑−ρ↓|, with the PAW one-centre terms)
E sigma→0 (E₀):  -155730.176152 eV

Our DFT code, spin-polarised r²SCAN+U with U in eV of Np 3.44, polymorph S7, seeded moments: nominal charges (some lines and columns)
Crystal: 36 atoms, lattice volume = 1505.347 Å³
Starting moments: Σ|m| = 10.09 μB on 10 of 36 sites
SCF iter   1: dr2=2.68e3  M=8.408 μB ∫|m|=10.680 μB
SCF iter   2: dr2=4.71e2  M=8.094 μB ∫|m|=8.450 μB
SCF iter  12: F=-155725.341259 eV  dr2=3.52e0  M=10.003 μB ∫|m|=21.152 μB
SCF iter  23: F=-155730.342587 eV  dr2=2.37e-6  M=10.000 μB ∫|m|=20.737 μB
SCF converged after 23 iterations
Magnetization: 10.0000 μB (154.0000 up, 144.0000 down)
Absolute magnetization: 20.7088 μB (∫|ρ↑−ρ↓|, with the PAW one-centre terms)
E sigma→0 (E₀):  -155730.329751 eV

Our DFT code, spin-polarised r²SCAN+U with U in eV of Np 3.44, polymorph S7, seeded moments: last state (some lines and columns)
Crystal: 36 atoms, lattice volume = 1505.347 Å³
Starting moments: Σ|m| = 18.99 μB on 29 of 36 sites
SCF iter   1: dr2=2.58e3  M=10.498 μB ∫|m|=18.552 μB
SCF iter   2: dr2=4.17e2  M=9.910 μB ∫|m|=10.955 μB
SCF iter  20: F=-155729.956656 eV  dr2=4.94e-1  M=10.000 μB ∫|m|=20.556 μB
SCF iter  38: F=-155730.343145 eV  dr2=1.04e-5  M=10.000 μB ∫|m|=20.660 μB
SCF converged after 38 iterations
Magnetization: 10.0000 μB (154.0000 up, 144.0000 down)
Absolute magnetization: 20.6320 μB (∫|ρ↑−ρ↓|, with the PAW one-centre terms)
E sigma→0 (E₀):  -155730.330880 eV

Our DFT code, spin-polarised r²SCAN+U with U in eV of Np 3.42, polymorph S8, seeded moments: free atoms (some lines and columns)
Crystal: 36 atoms, lattice volume = 1466.681 Å³
Starting moments: Σ|m| = 10.83 μB on 12 of 36 sites
SCF iter   1: F=-152879.161641 eV  dr2=3.14e3  M=7.606 μB ∫|m|=10.629 μB
SCF iter   2: F=-155182.478737 eV  dr2=7.39e2  M=2.404 μB ∫|m|=2.846 μB
SCF iter  17: F=-155471.130734 eV  dr2=2.83e2  M=10.000 μB ∫|m|=10.726 μB
SCF iter  32: F=-155728.674554 eV  dr2=2.08e-6  M=6.000 μB ∫|m|=16.253 μB
SCF converged after 32 iterations
Magnetization: 6.0000 μB (152.0000 up, 146.0000 down)
Absolute magnetization: 17.1109 μB (∫|ρ↑−ρ↓|, with the PAW one-centre terms)
E sigma→0 (E₀):  -155728.674546 eV

Our DFT code, spin-polarised r²SCAN+U with U in eV of Np 3.42, polymorph S8, seeded moments: nominal charges (some lines and columns)
Crystal: 36 atoms, lattice volume = 1466.681 Å³
Starting moments: Σ|m| = 10.33 μB on 12 of 36 sites
SCF iter   1: dr2=2.71e3  M=6.523 μB ∫|m|=9.473 μB
SCF iter   2: dr2=5.03e2  M=7.938 μB ∫|m|=8.177 μB
SCF iter  12: F=-155727.176523 eV  dr2=1.87e0  M=10.000 μB ∫|m|=20.696 μB
SCF iter  23: F=-155730.166196 eV  dr2=2.42e-6  M=10.000 μB ∫|m|=20.396 μB
SCF converged after 23 iterations
Magnetization: 10.0000 μB (154.0000 up, 144.0000 down)
Absolute magnetization: 20.3666 μB (∫|ρ↑−ρ↓|, with the PAW one-centre terms)
E sigma→0 (E₀):  -155730.166159 eV

Our DFT code, spin-polarised r²SCAN+U with U in eV of Np 3.42, polymorph S8, seeded moments: last state (some lines and columns)
Crystal: 36 atoms, lattice volume = 1466.681 Å³
Starting moments: Σ|m| = 18.72 μB on 25 of 36 sites
SCF iter   1: dr2=2.54e3  M=10.947 μB ∫|m|=19.251 μB
SCF iter   2: dr2=4.73e2  M=9.000 μB ∫|m|=10.136 μB
SCF iter  14: F=-155730.132576 eV  dr2=8.37e-2  M=10.000 μB ∫|m|=20.761 μB
SCF iter  27: F=-155730.189089 eV  dr2=6.61e-6  M=10.000 μB ∫|m|=20.817 μB
SCF converged after 27 iterations
Magnetization: 10.0000 μB (154.0000 up, 144.0000 down)
Absolute magnetization: 20.7878 μB (∫|ρ↑−ρ↓|, with the PAW one-centre terms)
E sigma→0 (E₀):  -155730.175460 eV

Our DFT code, spin-polarised r²SCAN+U with U in eV of Np 3.42, polymorph S9, seeded moments: free atoms (some lines and columns)
Crystal: 36 atoms, lattice volume = 1378.738 Å³
Starting moments: Σ|m| = 10.77 μB on 12 of 36 sites
SCF iter   1: F=-152694.851705 eV  dr2=3.33e3  M=8.584 μB ∫|m|=11.565 μB
SCF iter   2: F=-155200.798859 eV  dr2=7.07e2  M=7.778 μB ∫|m|=8.162 μB
SCF iter  13: F=-155577.163055 eV  dr2=1.65e2  M=9.980 μB ∫|m|=22.056 μB
SCF iter  25: F=-155730.456960 eV  dr2=3.02e-6  M=6.101 μB ∫|m|=20.349 μB
SCF converged after 25 iterations
Magnetization: 6.1012 μB (152.0506 up, 145.9494 down)
Absolute magnetization: 20.3206 μB (∫|ρ↑−ρ↓|, with the PAW one-centre terms)
E sigma→0 (E₀):  -155730.442032 eV

Our DFT code, spin-polarised r²SCAN+U with U in eV of Np 3.42, polymorph S9, seeded moments: nominal charges (some lines and columns)
Crystal: 36 atoms, lattice volume = 1378.738 Å³
Starting moments: Σ|m| = 10.27 μB on 12 of 36 sites
SCF iter   1: dr2=2.94e3  M=8.546 μB ∫|m|=10.763 μB
SCF iter   2: dr2=5.25e2  M=8.552 μB ∫|m|=8.884 μB
SCF iter  21: F=-155282.744379 eV  dr2=5.05e2  M=10.000 μB ∫|m|=55.284 μB
SCF iter  40: F=-155730.478319 eV  dr2=7.56e-7  M=10.000 μB ∫|m|=21.026 μB
SCF converged after 40 iterations
Magnetization: 10.0000 μB (154.0000 up, 144.0000 down)
Absolute magnetization: 20.9995 μB (∫|ρ↑−ρ↓|, with the PAW one-centre terms)
E sigma→0 (E₀):  -155730.458111 eV

Our DFT code, spin-polarised r²SCAN+U with U in eV of Np 3.42, polymorph S9, seeded moments: last state (some lines and columns)
Crystal: 36 atoms, lattice volume = 1378.738 Å³
Starting moments: Σ|m| = 18.86 μB on 27 of 36 sites
SCF iter   1: dr2=2.86e3  M=11.102 μB ∫|m|=17.939 μB
SCF iter   2: dr2=4.46e2  M=9.000 μB ∫|m|=10.187 μB
SCF iter  14: F=-155730.464502 eV  dr2=3.45e-2  M=10.000 μB ∫|m|=20.590 μB
SCF iter  27: F=-155730.482204 eV  dr2=2.95e-6  M=10.000 μB ∫|m|=20.664 μB
SCF converged after 27 iterations
Magnetization: 10.0000 μB (154.0000 up, 144.0000 down)
Absolute magnetization: 20.6372 μB (∫|ρ↑−ρ↓|, with the PAW one-centre terms)
E sigma→0 (E₀):  -155730.468906 eV
